# A search for the first reaction for F3-1: MnVFeCl8

Its self-consistent runs, the preliminary ones and those for corrections included. Energies and band edges depend on the program, functional, cutoff and k-points
| Program | Functional | Cutoff (eV) | Cell | Å³/atom | k-points | Energy (eV) | Pressure (GPa) | Largest force (eV/Å) |
| --- | --- | --- | --- | --- | --- | --- | --- | --- |
| VASP | r2scan+rvv10 (spin) | 500 | Fe2Cl6 | 23.639 | 5 | −72.81501 |  | 1.9935 |
| VASP | r2scan+rvv10 (spin) | 600 | Fe2Cl6 | 23.053 | 5 | −74.01605 | −0.038 | 0.0074 |
| VASP | r2scan+rvv10 (spin) | 600 | Fe2Cl6 | 22.939 | 6 | −74.01601 | −0.054 | 0.0102 |
| VASP | r2scan+rvv10 | 500 | Fe2Cl6 | 22.939 | 5 | −70.11770 |  | 1.3716 |
| VASP | r2scan+rvv10 (spin) | 500 | Fe2Cl6 | 22.939 | 5 | −73.87431 |  | 0.0053 |
| VASP | r2scan+rvv10 (spin) | 500 | Fe2Cl6 | 22.939 | 5 | −73.87351 |  | 0.0837 |
| VASP | r2scan+rvv10 (spin) | 500 | Fe4Cl12 | 22.939 | 4 | −147.77369 |  | 0.0050 |
| VASP | r2scan+rvv10 (spin) | 500 | Fe2Cl6 | 22.939 | 8 | −73.87409 |  | 0.0057 |
| VASP | r2scan+rvv10 (spin) | 500 | Fe4Cl12 | 22.939 | 4 | −147.74417 |  | 0.0846 |
| VASP | r2scan+rvv10 (spin) | 600 | Fe2Cl6 | 22.939 | 19 | −74.01646 | −0.262 | 0.0858 |
| VASP | r2scan+rvv10 (spin) | 600 | Fe4Cl12 | 22.939 | 10 | −148.05863 | −0.059 | 0.0073 |
| VASP | r2scan+rvv10 (spin) | 500 | Fe2Cl6 | 23.639 | 15 | −72.81536 |  | 1.9939 |
| VASP | r2scan+rvv10 (spin) | 500 | Fe2Cl6 | 23.639 | 15 | −72.89613 |  | 1.8177 |
| VASP | r2scan+rvv10 (spin) | 500 | Fe4Cl12 | 23.639 | 9 | −145.63544 |  | 1.9978 |
| VASP | r2scan+rvv10 (spin) | 500 | Fe2Cl6 | 23.639 | 18 | −72.81483 |  | 1.9933 |
| VASP | r2scan+rvv10 (spin) | 600 | Fe4Cl12 | 22.828 | 4 | −148.06061 | 0.024 | 0.0078 |
| VASP | r2scan+rvv10 (spin) | 600 | Fe4Cl12 | 22.706 | 4 | −148.05944 | 0.000 | 0.0036 |
| VASP | r2scan+rvv10 (spin) | 500 | Mn1Cl2 | 24.195 | 10 | −32.47869 |  | 0.0380 |
| VASP | r2scan+rvv10 (spin) | 600 | Mn1Cl2 | 22.569 | 8 | −32.50898 | 0.082 | 0.0157 |
| VASP | r2scan+rvv10 (spin) | 600 | Mn1Cl2 | 22.553 | 8 | −32.50903 | 0.002 | 0.0006 |
| VASP | r2scan+rvv10 (spin) | 500 | Mn2Cl4 | 22.553 | 13 | −64.99451 |  | 0.0136 |
| VASP | r2scan+rvv10 (spin) | 500 | Mn1Cl2 | 22.553 | 10 | −32.49599 |  | 0.0049 |
| VASP | r2scan+rvv10 (spin) | 500 | Mn2Cl4 | 22.553 | 8 | −64.99296 |  | 0.0046 |
| VASP | r2scan+rvv10 (spin) | 500 | Mn1Cl2 | 22.553 | 16 | −32.49585 |  | 0.0043 |
| VASP | r2scan+rvv10 (spin) | 500 | Mn2Cl4 | 22.553 | 21 | −64.99562 |  | 0.0139 |
| VASP | r2scan+rvv10 (spin) | 500 | Mn1Cl2 | 22.553 | 20 | −32.49615 |  | 0.0044 |
| VASP | r2scan+rvv10 (spin) | 500 | Mn4Cl8 | 22.553 | 13 | −129.99299 |  | 0.0293 |
| VASP | r2scan+rvv10 (spin) | 600 | Mn1Cl2 | 22.553 | 40 | −32.50900 | 0.149 | 0.0008 |
| VASP | r2scan+rvv10 (spin) | 500 | V2Cl6 | 25.586 | 10 | −79.27034 |  | 0.1857 |
| VASP | r2scan+rvv10 (spin) | 600 | V2Cl6 | 22.482 | 10 | −79.49332 | 0.004 | 0.0061 |
| VASP | r2scan+rvv10 (spin) | 600 | V2Cl6 | 22.504 | 10 | −79.49309 | −0.001 | 0.0041 |
| VASP | r2scan+rvv10 (spin) | 600 | V2Cl6 | 22.504 | 64 | −79.49449 | 0.080 | 0.0032 |
| VASP | r2scan+rvv10 | 500 | V2Cl6 | 22.504 | 22 | −76.93563 |  | 0.1501 |
| VASP | r2scan+rvv10 (spin) | 500 | V2Cl6 | 22.504 | 22 | −79.44857 |  | 0.0051 |
| VASP | r2scan+rvv10 (spin) | 500 | V2Cl6 | 22.504 | 22 | −79.39976 |  | 0.1959 |
| VASP | r2scan+rvv10 (spin) | 500 | V4Cl12 | 22.504 | 14 | −158.87704 |  | 0.0313 |
| VASP | r2scan+rvv10 (spin) | 500 | V2Cl6 | 22.504 | 24 | −79.44858 |  | 0.0041 |
| VASP | r2scan+rvv10 (spin) | 500 | V4Cl12 | 22.504 | 14 | −158.84172 |  | 0.0554 |
| VASP | r2scan+rvv10 (spin) | 500 | V4Cl12 | 22.504 | 12 | −158.89643 |  | 0.0048 |
| VASP | r2scan+rvv10 (spin) | 500 | V4Cl12 | 22.504 | 16 | −158.87524 |  | 0.0350 |
| VASP | r2scan+rvv10 (spin) | 600 | V2Cl6 | 22.504 | 39 | −79.49437 | 0.079 | 0.0037 |
| VASP | r2scan+rvv10 (spin) | 500 | Fe6Cl18 | 25.217 | 3 | −221.18071 |  | 0.1863 |
| VASP | r2scan+rvv10 (spin) | 600 | Fe6Cl18 | 23.077 | 3 | −222.03299 | −0.077 | 0.0079 |
| VASP | r2scan+rvv10 (spin) | 600 | Fe6Cl18 | 22.957 | 3 | −222.03415 | −0.021 | 0.0095 |
| VASP | r2scan+rvv10 | 500 | Fe6Cl18 | 22.957 | 3 | −210.38600 |  | 1.3853 |
| VASP | r2scan+rvv10 (spin) | 500 | Fe6Cl18 | 22.957 | 3 | −221.60553 |  | 0.0132 |
| VASP | r2scan+rvv10 (spin) | 500 | Fe6Cl18 | 22.957 | 3 | −221.59610 |  | 0.0898 |
| VASP | r2scan+rvv10 (spin) | 500 | Fe6Cl18 | 22.957 | 4 | −221.62916 |  | 0.0142 |
| VASP | r2scan+rvv10 (spin) | 600 | Fe6Cl18 | 22.957 | 17 | −222.06373 | 0.003 | 0.0123 |
| VASP | r2scan+rvv10 (spin) | 500 | Fe6Cl18 | 25.217 | 9 | −221.18269 |  | 0.1881 |
| VASP | r2scan+rvv10 (spin) | 500 | Fe6Cl18 | 25.217 | 9 | −221.09900 |  | 0.2598 |
| VASP | r2scan+rvv10 (spin) | 500 | Fe6Cl18 | 25.217 | 17 | −221.18735 |  | 0.1936 |
| VASP | r2scan+rvv10 (spin) | 500 | Mn3V1Cl8 | 25.228 | 7 | −129.81503 |  | 0.0451 |
| VASP | r2scan+rvv10 (spin) | 600 | Mn3V1Cl8 | 22.423 | 7 | −130.03988 | −0.002 | 0.0121 |
| VASP | r2scan+rvv10 (spin) | 600 | Mn3V1Cl8 | 22.337 | 7 | −130.04489 | 0.006 | 0.0041 |
| VASP | r2scan+rvv10 (spin) | 500 | Mn3V1Cl8 | 22.337 | 7 | −130.05174 |  | 0.0410 |
| VASP | r2scan+rvv10 (spin) | 500 | Mn3V1Cl8 | 22.337 | 7 | −129.98259 |  | 0.0047 |
| VASP | r2scan+rvv10 (spin) | 500 | Mn3V1Cl8 | 22.337 | 10 | −130.01030 |  | 0.0221 |
| VASP | r2scan+rvv10 (spin) | 500 | Mn6V2Cl16 | 22.337 | 6 | −259.98140 |  | 0.0106 |
| VASP | r2scan+rvv10 (spin) | 500 | Mn3V1Cl8 | 22.337 | 12 | −129.98291 |  | 0.0053 |
| VASP | r2scan+rvv10 (spin) | 500 | Mn6V2Cl16 | 22.337 | 6 | −260.11676 |  | 0.0396 |
| VASP | r2scan+rvv10 (spin) | 600 | Mn3V1Cl8 | 22.115 | 7 | −130.12163 | 0.035 | 0.0145 |
| VASP | r2scan+rvv10 (spin) | 600 | Mn6V2Cl16 | 22.119 | 4 | −260.24784 | 0.023 | 0.0126 |
| VASP | r2scan+rvv10 (spin) | 500 | Mn3V1Cl8 | 25.228 | 17 | −129.81549 |  | 0.0464 |
| VASP | r2scan+rvv10 (spin) | 500 | Mn3V1Cl8 | 25.228 | 17 | −129.85047 |  | 0.0459 |
| VASP | r2scan+rvv10 (spin) | 500 | Mn3V1Cl8 | 25.228 | 17 | −129.86613 |  | 0.0595 |
| VASP | r2scan+rvv10 (spin) | 500 | Mn3V1Cl8 | 25.228 | 17 | −129.83308 |  | 0.0435 |
| VASP | r2scan+rvv10 (spin) | 500 | V1Cl6Mn1 | 27.952 | 14 | −78.43890 |  | 0.1915 |
| VASP | r2scan+rvv10 (spin) | 600 | V1Cl6Mn1 | 22.985 | 14 | −78.69381 | 0.025 | 0.0109 |
| VASP | r2scan+rvv10 (spin) | 600 | V1Cl6Mn1 | 22.985 | 14 | −78.69352 | 0.002 | 0.0043 |
| VASP | r2scan+rvv10 (spin) | 600 | V1Cl6Mn1 | 22.985 | 100 | −78.69376 | 0.107 | 0.0047 |
| VASP | r2scan+rvv10 (spin) | 500 | V1Cl6Mn1 | 22.985 | 31 | −78.55842 |  | 0.3965 |
| VASP | r2scan+rvv10 (spin) | 500 | V1Cl6Mn1 | 22.985 | 31 | −78.65576 |  | 0.0070 |
| VASP | r2scan+rvv10 (spin) | 500 | V2Cl12Mn2 | 22.985 | 16 | −157.30830 |  | 0.0333 |
| VASP | r2scan+rvv10 (spin) | 500 | V1Cl6Mn1 | 22.985 | 31 | −78.65570 |  | 0.0072 |
| VASP | r2scan+rvv10 (spin) | 500 | V2Cl12Mn2 | 22.985 | 16 | −157.23431 |  | 0.2678 |
| VASP | r2scan+rvv10 (spin) | 500 | V1Cl6Mn1 | 22.985 | 31 | −78.65576 |  | 0.0068 |
| VASP | r2scan+rvv10 (spin) | 500 | V2Cl12Mn2 | 22.985 | 20 | −157.30061 |  | 0.0208 |
| VASP | r2scan+rvv10 (spin) | 500 | V1Cl6Mn1 | 22.985 | 36 | −78.65564 |  | 0.0071 |
| VASP | r2scan+rvv10 (spin) | 500 | V2Cl12Mn2 | 22.985 | 20 | −157.30206 |  | 0.0336 |
| VASP | r2scan+rvv10 (spin) | 500 | V2Cl12Mn2 | 22.985 | 20 | −157.21816 |  | 0.2893 |
| VASP | r2scan+rvv10 (spin) | 600 | V1Cl6Mn1 | 22.990 | 14 | −78.62723 | −0.071 | 0.0308 |
| VASP | r2scan+rvv10 (spin) | 600 | V1Cl6Mn1 | 22.985 | 63 | −78.69373 | 0.106 | 0.0047 |
| VASP | r2scan+rvv10 (spin) | 600 | V1Cl6Mn1 | 22.990 | 63 | −78.62768 | 0.034 | 0.0311 |
| VASP | r2scan+rvv10 (spin) | 500 | V1Cl6Mn1 | 27.952 | 38 | −78.43879 |  | 0.1913 |
| VASP | r2scan+rvv10 (spin) | 500 | V1Cl6Mn1 | 27.952 | 38 | −78.34471 |  | 0.3670 |
| VASP | r2scan+rvv10 (spin) | 500 | V2Cl12Mn2 | 27.952 | 22 | −156.87803 |  | 0.1927 |
| VASP | r2scan+rvv10 (spin) | 500 | V1Cl6Mn1 | 27.952 | 42 | −78.43894 |  | 0.1913 |
| VASP | r2scan+rvv10 (spin) | 500 | Mn2Cl6 | 25.170 | 5 | −77.27524 |  | 0.0605 |
| VASP | r2scan+rvv10 (spin) | 600 | Mn2Cl6 | 22.748 | 10 | −77.42331 | 0.033 | 0.0037 |
| VASP | r2scan+rvv10 (spin) | 600 | Mn2Cl6 | 22.687 | 10 | −77.42309 | −0.004 | 0.0010 |
| VASP | r2scan+rvv10 (spin) | 500 | Mn2Cl6 | 22.687 | 18 | −77.23897 |  | 0.0415 |
| VASP | r2scan+rvv10 (spin) | 500 | Mn2Cl6 | 22.687 | 18 | −77.38580 |  | 0.0040 |
| VASP | r2scan+rvv10 (spin) | 500 | Mn4Cl12 | 22.687 | 9 | −154.68195 |  | 0.0520 |
| VASP | r2scan+rvv10 (spin) | 500 | Mn4Cl12 | 22.687 | 9 | −154.55050 |  | 0.0691 |
| VASP | r2scan+rvv10 (spin) | 500 | Mn4Cl12 | 22.687 | 34 | −154.65778 |  | 0.2711 |
| VASP | r2scan+rvv10 (spin) | 500 | Mn2Cl6 | 22.687 | 24 | −77.38571 |  | 0.0053 |
| VASP | r2scan+rvv10 (spin) | 500 | Mn4Cl12 | 22.687 | 28 | −154.68908 |  | 0.2329 |
| VASP | r2scan+rvv10 (spin) | 500 | Mn2Cl6 | 22.687 | 20 | −77.38666 |  | 0.0053 |
| VASP | r2scan+rvv10 (spin) | 500 | Mn2Cl6 | 22.683 | 36 | −77.38092 |  | 0.1359 |
| VASP | r2scan+rvv10 (spin) | 500 | Mn2Cl6 | 22.687 | 14 | −77.38573 |  | 0.0087 |
| VASP | r2scan+rvv10 (spin) | 500 | Mn2Cl6 | 22.683 | 36 | −77.38312 |  | 0.1658 |
| VASP | r2scan+rvv10 (spin) | 500 | Mn2Cl6 | 22.683 | 36 | −77.29580 |  | 0.7417 |
| VASP | r2scan+rvv10 (spin) | 500 | Mn2Cl6 | 22.683 | 36 | −77.30451 |  | 0.7702 |
| VASP | r2scan+rvv10 (spin) | 600 | Mn2Cl6 | 22.840 | 26 | −77.76916 | 0.025 | 0.0120 |
| VASP | r2scan+rvv10 (spin) | 500 | Mn2Cl6 | 25.170 | 15 | −77.27675 |  | 0.0590 |
| VASP | r2scan+rvv10 (spin) | 500 | Mn2Cl6 | 25.170 | 15 | −77.14027 |  | 0.0755 |
| VASP | r2scan+rvv10 (spin) | 500 | Mn4Cl12 | 25.170 | 9 | −154.52790 |  | 0.0574 |
| VASP | r2scan+rvv10 (spin) | 500 | Mn2Cl6 | 25.170 | 18 | −77.27559 |  | 0.0595 |
| VASP | r2scan+rvv10 (spin) | 500 | Mn2Cl6 | 22.840 | 26 | −77.67620 |  | 0.0670 |
| VASP | r2scan+rvv10 (spin) | 500 | Mn2Cl6 | 22.840 | 26 | −77.73881 |  | 0.0139 |
| VASP | r2scan+rvv10 (spin) | 500 | Mn4Cl12 | 22.840 | 13 | −155.39897 |  | 0.0690 |
| VASP | r2scan+rvv10 (spin) | 500 | Mn1Fe2Cl8 | 31.571 | 8 | −105.63683 |  | 0.0737 |
| VASP | r2scan+rvv10 (spin) | 600 | Mn1Fe2Cl8 | 25.958 | 5 | −106.05357 | 0.040 | 0.0085 |
| VASP | r2scan+rvv10 (spin) | 600 | Mn1Fe2Cl8 | 25.608 | 8 | −106.06134 | −0.015 | 0.0044 |
| VASP | r2scan+rvv10 (spin) | 500 | Mn1Fe2Cl8 | 25.608 | 8 | −106.12119 |  | 0.2194 |
| VASP | r2scan+rvv10 (spin) | 500 | Mn1Fe2Cl8 | 25.608 | 8 | −105.90133 |  | 0.0160 |
| VASP | r2scan+rvv10 (spin) | 500 | Mn1Fe2Cl8 | 25.608 | 8 | −106.03639 |  | 0.3490 |
| VASP | r2scan+rvv10 (spin) | 500 | Mn2Fe4Cl16 | 25.608 | 4 | −212.05610 |  | 0.1766 |
| VASP | r2scan+rvv10 (spin) | 500 | Mn2Fe4Cl16 | 25.608 | 6 | −212.28363 |  | 0.2206 |
| VASP | r2scan+rvv10 (spin) | 500 | Mn1Fe2Cl8 | 25.608 | 9 | −105.90224 |  | 0.0162 |
| VASP | r2scan+rvv10 (spin) | 500 | Mn2Fe4Cl16 | 25.608 | 10 | −212.26252 |  | 0.2210 |
| VASP | r2scan+rvv10 (spin) | 500 | Mn1Fe2Cl8 | 25.608 | 13 | −105.90204 |  | 0.0162 |
| VASP | r2scan+rvv10 (spin) | 500 | Mn2Fe4Cl16 | 25.608 | 4 | −212.03402 |  | 0.1732 |
| VASP | r2scan+rvv10 (spin) | 600 | Mn2Fe4Cl16 | 25.016 | 5 | −212.67282 | −0.003 | 0.0107 |
| VASP | r2scan+rvv10 (spin) | 500 | Mn1Fe2Cl8 | 31.571 | 17 | −105.63605 |  | 0.0738 |
| VASP | r2scan+rvv10 (spin) | 500 | Mn1Fe2Cl8 | 31.571 | 17 | −105.82440 |  | 0.1913 |
| VASP | r2scan+rvv10 (spin) | 500 | Mn2Fe4Cl16 | 31.571 | 9 | −211.51089 |  | 0.1224 |
| VASP | r2scan+rvv10 (spin) | 500 | Mn1Fe2Cl8 | 31.571 | 18 | −105.63615 |  | 0.0737 |
| VASP | r2scan+rvv10 (spin) | 500 | Mn2V1Cl6 | 25.112 | 9 | −97.36431 |  | 0.0296 |
| VASP | r2scan+rvv10 (spin) | 600 | Mn2V1Cl6 | 22.340 | 6 | −97.53576 | −0.079 | 0.0124 |
| VASP | r2scan+rvv10 (spin) | 600 | Mn2V1Cl6 | 22.258 | 9 | −97.53794 | 0.012 | 0.0024 |
| VASP | r2scan+rvv10 (spin) | 500 | Mn2V1Cl6 | 22.258 | 9 | −97.54053 |  | 0.1163 |
| VASP | r2scan+rvv10 (spin) | 500 | Mn2V1Cl6 | 22.258 | 9 | −97.48996 |  | 0.0065 |
| VASP | r2scan+rvv10 (spin) | 500 | Mn2V1Cl6 | 22.258 | 9 | −97.51937 |  | 0.1428 |
| VASP | r2scan+rvv10 (spin) | 500 | Mn4V2Cl12 | 22.258 | 10 | −195.06799 |  | 0.0753 |
| VASP | r2scan+rvv10 (spin) | 500 | Mn2V1Cl6 | 22.258 | 13 | −97.49003 |  | 0.0065 |
| VASP | r2scan+rvv10 (spin) | 500 | Mn4V2Cl12 | 22.258 | 6 | −195.08547 |  | 0.0729 |
| VASP | r2scan+rvv10 (spin) | 500 | Mn2V1Cl6 | 22.258 | 11 | −97.48994 |  | 0.0063 |
| VASP | r2scan+rvv10 (spin) | 500 | Mn4V2Cl12 | 22.258 | 6 | −195.08341 |  | 0.0708 |
| VASP | r2scan+rvv10 (spin) | 500 | Mn2V1Cl6 | 22.258 | 9 | −97.48975 |  | 0.0062 |
| VASP | r2scan+rvv10 (spin) | 600 | Mn2V1Cl6 | 22.258 | 36 | −97.58912 | −0.144 | 0.1119 |
| VASP | r2scan+rvv10 (spin) | 500 | Mn2V1Cl6 | 25.112 | 28 | −97.36429 |  | 0.0300 |
| VASP | r2scan+rvv10 (spin) | 500 | Mn2V1Cl6 | 25.112 | 28 | −97.40177 |  | 0.1157 |
| VASP | r2scan+rvv10 (spin) | 500 | Mn2V1Cl6 | 25.112 | 28 | −97.38515 |  | 0.1185 |
| VASP | r2scan+rvv10 | 600 | O1H2 | 650.000 | 1 | −15.06425 | −0.002 | 0.0013 |
| VASP | r2scan+rvv10 | 600 | O1H2 | 650.000 | 1 | −15.06426 | −0.002 | 0.0012 |
| VASP | r2scan+rvv10 (spin) | 500 | H24O12 | 7.553 | 6 | −189.25167 |  | 0.1471 |
| VASP | r2scan+rvv10 | 600 | H24O12 | 7.623 | 6 | −189.36414 | 0.038 | 0.0126 |
| VASP | r2scan+rvv10 | 600 | H24O12 | 7.623 | 16 | −189.36403 | −0.232 | 0.0126 |
| VASP | r2scan+rvv10 (spin) | 500 | H24O12 | 7.799 | 6 | −189.14530 |  | 0.1302 |
| VASP | r2scan+rvv10 | 600 | H24O12 | 7.701 | 6 | −189.29033 | 0.054 | 0.0072 |
| VASP | r2scan+rvv10 | 600 | H24O12 | 7.701 | 18 | −189.29000 | −0.189 | 0.0077 |
| VASP | r2scan+rvv10 (spin) | 500 | H8O4 | 6.227 | 12 | −63.04217 |  | 0.1829 |
| VASP | r2scan+rvv10 | 600 | H8O4 | 6.065 | 12 | −63.09342 | 0.128 | 0.0228 |
| VASP | r2scan+rvv10 | 600 | H8O4 | 6.065 | 40 | −63.09322 | −0.156 | 0.0229 |
| VASP | r2scan+rvv10 (spin) | 500 | Mn4H8Cl8O4 | 16.004 | 8 | −193.48730 |  | 0.0450 |
| VASP | r2scan+rvv10 (spin) | 600 | Mn4H8Cl8O4 | 15.323 | 6 | −193.61956 | 0.081 | 0.0139 |
| VASP | r2scan+rvv10 (spin) | 500 | Mn4H8Cl8O4 | 15.323 | 8 | −193.52645 |  | 0.0656 |
| VASP | r2scan+rvv10 (spin) | 500 | Mn4H8Cl8O4 | 15.323 | 8 | −193.53232 |  | 0.0674 |
| VASP | r2scan+rvv10 (spin) | 500 | Mn4H8Cl8O4 | 15.323 | 8 | −193.53602 |  | 0.0699 |
| VASP | r2scan+rvv10 (spin) | 600 | Mn4H8Cl8O4 | 15.323 | 18 | −193.62389 | 0.113 | 0.0143 |
| VASP | r2scan+rvv10 (spin) | 500 | H14Cl2O6 | 9.798 | 10 | −116.42924 |  | 0.1482 |
| VASP | r2scan+rvv10 | 600 | H14Cl2O6 | 9.230 | 10 | −116.52120 | −0.002 | 0.0246 |
| VASP | r2scan+rvv10 | 600 | H14Cl2O6 | 9.230 | 33 | −116.52137 | −0.113 | 0.0249 |
| VASP | r2scan+rvv10 (spin) | 500 | V1Cl2O1 | 20.496 | 17 | −40.75347 |  | 0.0169 |
| VASP | r2scan+rvv10 (spin) | 600 | V1Cl2O1 | 18.208 | 17 | −40.83056 | 0.051 | 0.0026 |
| VASP | r2scan+rvv10 (spin) | 600 | V1Cl2O1 | 18.191 | 17 | −40.83061 | −0.002 | 0.0019 |
| VASP | r2scan+rvv10 (spin) | 600 | V1Cl2O1 | 18.191 | 59 | −40.83183 | 0.091 | 0.0033 |
| VASP | r2scan+rvv10 | 500 | V1Cl2O1 | 18.191 | 32 | −40.30450 |  | 0.1149 |
| VASP | r2scan+rvv10 (spin) | 500 | V1Cl2O1 | 18.191 | 32 | −40.80848 |  | 0.0040 |
| VASP | r2scan+rvv10 (spin) | 500 | V2Cl4O2 | 18.191 | 39 | −81.61989 |  | 0.0721 |
| VASP | r2scan+rvv10 (spin) | 500 | V1Cl2O1 | 18.191 | 48 | −40.80841 |  | 0.0030 |
| VASP | r2scan+rvv10 (spin) | 500 | V2Cl4O2 | 18.191 | 32 | −81.60470 |  | 0.0013 |
| VASP | r2scan+rvv10 (spin) | 500 | V1Cl2O1 | 18.191 | 48 | −40.80882 |  | 0.0045 |
| VASP | r2scan+rvv10 (spin) | 500 | V2Cl4O2 | 18.191 | 26 | −81.61196 |  | 0.0690 |
| VASP | r2scan+rvv10 (spin) | 500 | V1Cl2O1 | 18.191 | 33 | −40.80819 |  | 0.0040 |
| VASP | r2scan+rvv10 (spin) | 500 | V2Cl4O2 | 18.191 | 25 | −81.61952 |  | 0.0019 |
| VASP | r2scan+rvv10 (spin) | 500 | V4Cl8O4 | 18.191 | 28 | −163.24463 |  | 0.1436 |
| VASP | r2scan+rvv10 (spin) | 500 | V1Cl2O1 | 18.191 | 59 | −40.80826 |  | 0.0030 |
| VASP | r2scan+rvv10 (spin) | 600 | V4Cl8O4 | 18.191 | 28 | −163.33868 | −0.003 | 0.1435 |
| VASP | r2scan+rvv10 (spin) | 500 | V1Cl2O1 | 20.496 | 40 | −40.75410 |  | 0.0167 |
| VASP | r2scan+rvv10 (spin) | 500 | V2Cl4O2 | 20.496 | 39 | −81.50440 |  | 0.0833 |
| VASP | r2scan+rvv10 (spin) | 500 | V1Cl2O1 | 20.496 | 48 | −40.75419 |  | 0.0162 |
| VASP | r2scan+rvv10 (spin) | 500 | V2Cl4O2 | 20.496 | 39 | −81.49617 |  | 0.0747 |
| VASP | r2scan+rvv10 (spin) | 500 | V1Cl2O1 | 20.496 | 49 | −40.75427 |  | 0.0172 |
| VASP | r2scan+rvv10 (spin) | 500 | Cl8Fe3 | 28.870 | 8 | −103.61249 |  | 0.1436 |
| VASP | r2scan+rvv10 (spin) | 600 | Cl8Fe3 | 24.703 | 8 | −104.00658 | −0.029 | 0.0090 |
| VASP | r2scan+rvv10 (spin) | 600 | Cl8Fe3 | 24.602 | 9 | −104.00720 | 0.004 | 0.0033 |
| VASP | r2scan+rvv10 (spin) | 600 | Cl8Fe3 | 24.602 | 34 | −104.00668 | 0.130 | 0.0028 |
| VASP | r2scan+rvv10 | 500 | Cl8Fe3 | 24.602 | 12 | −96.32349 |  | 1.5105 |
| VASP | r2scan+rvv10 (spin) | 500 | Cl8Fe3 | 24.602 | 12 | −103.79492 |  | 0.0206 |
| VASP | r2scan+rvv10 (spin) | 500 | Cl8Fe3 | 24.602 | 12 | −103.63121 |  | 0.2189 |
| VASP | r2scan+rvv10 (spin) | 500 | Cl16Fe6 | 24.602 | 6 | −207.22316 |  | 0.1695 |
| VASP | r2scan+rvv10 (spin) | 500 | Cl8Fe3 | 24.602 | 12 | −103.73901 |  | 0.5914 |
| VASP | r2scan+rvv10 (spin) | 500 | Cl16Fe6 | 24.602 | 9 | −207.63659 |  | 0.0137 |
| VASP | r2scan+rvv10 (spin) | 500 | Cl8Fe3 | 24.602 | 13 | −103.79593 |  | 0.0199 |
| VASP | r2scan+rvv10 (spin) | 500 | Cl16Fe6 | 24.602 | 14 | −207.61611 |  | 0.0148 |
| VASP | r2scan+rvv10 (spin) | 500 | Cl8Fe3 | 24.602 | 17 | −103.79576 |  | 0.0203 |
| VASP | r2scan+rvv10 (spin) | 500 | Cl16Fe6 | 24.602 | 8 | −207.80457 |  | 0.1699 |
| VASP | r2scan+rvv10 (spin) | 600 | Cl16Fe6 | 24.618 | 7 | −208.24508 | −0.008 | 0.0165 |
| VASP | r2scan+rvv10 (spin) | 500 | Cl8Fe3 | 28.870 | 18 | −103.61205 |  | 0.1433 |
| VASP | r2scan+rvv10 (spin) | 500 | Cl8Fe3 | 28.870 | 18 | −103.48725 |  | 0.1618 |
| VASP | r2scan+rvv10 (spin) | 500 | Cl16Fe6 | 28.870 | 11 | −207.43055 |  | 0.1714 |
| VASP | r2scan+rvv10 (spin) | 500 | Cl8Fe3 | 28.870 | 18 | −103.61222 |  | 0.1434 |
| VASP | r2scan+rvv10 (spin) | 500 | Mn1Cl2 | 24.153 | 12 | −32.47800 |  | 0.0314 |
| VASP | r2scan+rvv10 (spin) | 600 | Mn1Cl2 | 22.518 | 12 | −32.50742 | 0.054 | 0.0186 |
| VASP | r2scan+rvv10 (spin) | 600 | Mn1Cl2 | 22.509 | 12 | −32.50736 | −0.005 | 0.0010 |
| VASP | r2scan+rvv10 (spin) | 500 | Mn2Cl4 | 22.509 | 13 | −64.99254 |  | 0.0132 |
| VASP | r2scan+rvv10 (spin) | 500 | Mn1Cl2 | 22.509 | 14 | −32.49393 |  | 0.0040 |
| VASP | r2scan+rvv10 (spin) | 500 | Mn1Cl2 | 22.509 | 12 | −32.49312 |  | 0.0046 |
| VASP | r2scan+rvv10 (spin) | 500 | Mn2Cl4 | 22.509 | 7 | −64.98935 |  | 0.0037 |
| VASP | r2scan+rvv10 (spin) | 500 | Mn2Cl4 | 22.509 | 16 | −64.99247 |  | 0.0136 |
| VASP | r2scan+rvv10 (spin) | 600 | Mn1Cl2 | 22.509 | 40 | −32.50826 | 0.140 | 0.0011 |
| VASP | r2scan+rvv10 (spin) | 500 | H3Cl1O1 | 11.697 | 14 | −26.52499 |  | 0.1100 |
| VASP | r2scan+rvv10 | 600 | H3Cl1O1 | 10.838 | 13 | −26.54620 | 0.159 | 0.0430 |
| VASP | r2scan+rvv10 | 600 | H3Cl1O1 | 10.823 | 13 | −26.54637 | 0.016 | 0.0022 |
| VASP | r2scan+rvv10 | 600 | H3Cl1O1 | 10.823 | 50 | −26.54705 | −0.040 | 0.0018 |
| VASP | r2scan+rvv10 (spin) | 500 | V4Cl12O4 | 26.841 | 6 | −188.50292 |  | 1.0577 |
| VASP | r2scan+rvv10 | 600 | V4Cl12O4 | 24.741 | 5 | −188.71424 | −0.024 | 0.0235 |
| VASP | r2scan+rvv10 | 600 | V4Cl12O4 | 24.741 | 15 | −188.71661 | 0.037 | 0.0196 |
| VASP | r2scan+rvv10 (spin) | 500 | Mn1H4Cl2O2 | 13.809 | 16 | −64.14026 |  | 0.0922 |
| VASP | r2scan+rvv10 (spin) | 600 | Mn1H4Cl2O2 | 12.554 | 12 | −64.23465 | 0.043 | 0.0043 |
| VASP | r2scan+rvv10 (spin) | 600 | Mn1H4Cl2O2 | 12.538 | 12 | −64.23464 | −0.005 | 0.0012 |
| VASP | r2scan+rvv10 (spin) | 500 | Mn2H8Cl4O4 | 12.538 | 9 | −128.40713 |  | 0.0856 |
| VASP | r2scan+rvv10 (spin) | 500 | Mn1H4Cl2O2 | 12.538 | 17 | −64.20152 |  | 0.0739 |
| VASP | r2scan+rvv10 (spin) | 500 | Mn1H4Cl2O2 | 12.538 | 16 | −64.20142 |  | 0.0735 |
| VASP | r2scan+rvv10 (spin) | 600 | Mn1H4Cl2O2 | 12.538 | 60 | −64.23494 | −0.009 | 0.0013 |
| VASP | r2scan+rvv10 (spin) | 500 | Mn1H4Cl2O2 | 13.809 | 60 | −64.13539 |  | 0.0933 |
| VASP | r2scan+rvv10 (spin) | 500 | Mn2H8Cl4O4 | 13.809 | 32 | −128.28860 |  | 0.0943 |
| VASP | r2scan+rvv10 (spin) | 600 | Mn2H8Cl4O4 | 12.537 | 8 | −128.48315 | −0.016 | 0.0048 |
| VASP | r2scan+rvv10 (spin) | 600 | Mn2H8Cl4O4 | 12.508 | 8 | −128.48363 | −0.010 | 0.0019 |
